# A search for the first reaction for S192: CaSm5Po4P3

Its self-consistent runs, the preliminary ones and those for corrections included. Energies and band edges depend on the program, functional, cutoff and k-points. Identical rows are listed once. VASP's pressures are less well converged than its energies
| Program | Functional | Cutoff (eV) | Cell | Å³/atom | k-points | Energy (eV) | Pressure (GPa) | Largest force (eV/Å) |
| --- | --- | --- | --- | --- | --- | --- | --- | --- |
| VASP | r2scan+rvv10 (spin) | 500 | Ca1Po1 | 34.998 | 8 | −73.74196 |  | 0.0000 |
| VASP | r2scan+rvv10 | 600 | Ca1Po1 | 34.303 | 8 | −73.75311 | 0.110 | 0.0000 |
| VASP | r2scan+rvv10 | 600 | Ca1Po1 | 34.303 | 20 | −73.77820 | −0.017 | 0.0000 |
| VASP | r2scan+rvv10 (spin, 4f in the core) | 500 | Sm4Po10 | 34.760 | 9 | −720.53713 |  | 0.3759 |
| VASP | r2scan+rvv10 (4f in the core) | 600 | Sm4Po10 | 33.515 | 9 | −720.71475 | 0.008 | 0.0084 |
| VASP | r2scan+rvv10 (4f in the core) | 600 | Sm4Po10 | 33.515 | 36 | −720.82218 | −0.042 | 0.1371 |
| VASP | r2scan+rvv10 (spin, 4f in the core) | 500 | Ca1Sm2Po4 | 37.596 | 10 | −315.79122 |  | 0.3014 |
| VASP | r2scan+rvv10 (4f in the core) | 600 | Ca1Sm2Po4 | 37.821 | 10 | −315.84702 | −0.001 | 0.0035 |
| VASP | r2scan+rvv10 (4f in the core) | 600 | Ca1Sm2Po4 | 37.821 | 36 | −315.99578 | −0.251 | 0.0109 |
| VASP | r2scan+rvv10 (4f in the core) | 600 | Ca1Sm2Po4 | 37.821 | 28 | −315.99528 | −0.251 | 0.0107 |
| VASP | r2scan+rvv10 (spin, 4f in the core) | 500 | P6Po2Sm8 | 26.478 | 5 | −435.04980 |  | 0.3119 |
| VASP | r2scan+rvv10 (4f in the core) | 600 | P6Po2Sm8 | 26.295 | 5 | −435.10162 | 0.016 | 0.0079 |
| VASP | r2scan+rvv10 (spin, 4f in the core) | 500 | P6Po2Sm8 | 26.295 | 20 | −435.24084 |  | 0.0842 |
| VASP | r2scan+rvv10 (4f in the core) | 500 | P6Po2Sm8 | 26.295 | 20 | −435.24084 |  | 0.0824 |
| VASP | r2scan+rvv10 (4f in the core) | 600 | P6Po2Sm8 | 26.295 | 28 | −435.24898 | −0.010 | 0.0672 |
| VASP | r2scan+rvv10 (spin, 4f in the core) | 500 | Ca2Sm3Po6 | 37.054 | 8 | −480.70213 |  | 0.0879 |
| VASP | r2scan+rvv10 (4f in the core) | 600 | Ca2Sm3Po6 | 35.686 | 10 | −480.88754 | −0.004 | 0.0162 |
| VASP | r2scan+rvv10 (4f in the core) | 600 | Ca2Sm3Po6 | 35.686 | 39 | −480.85935 | 0.030 | 0.0168 |
| VASP | r2scan+rvv10 (spin, 4f in the core) | 500 | Sm8P8Po8 | 26.945 | 6 | −805.06846 |  | 0.6724 |
| VASP | r2scan+rvv10 (4f in the core) | 600 | Sm8P8Po8 | 26.917 | 6 | −805.39613 | 0.016 | 0.0296 |
| VASP | r2scan+rvv10 (4f in the core) | 600 | Sm8P8Po8 | 26.917 | 22 | −805.42006 | 0.009 | 0.0400 |
| VASP | r2scan+rvv10 (spin, 4f in the core) | 500 | Sm8P8Po8 | 26.917 | 16 | −805.37754 |  | 0.0393 |
| VASP | r2scan+rvv10 (4f in the core) | 500 | Sm8P8Po8 | 26.917 | 16 | −805.37754 |  | 0.0398 |
| VASP | r2scan+rvv10 (4f in the core) | 600 | Sm8P8Po8 | 26.917 | 27 | −805.41850 | 0.020 | 0.0361 |
| VASP | r2scan+rvv10 (spin, 4f in the core) | 500 | P2Sm3Po1 | 27.091 | 7 | −175.44936 |  | 0.5604 |
| VASP | r2scan+rvv10 (4f in the core) | 600 | P2Sm3Po1 | 26.915 | 10 | −175.48736 | −0.012 | 0.0027 |
| VASP | r2scan+rvv10 (spin, 4f in the core) | 500 | P2Sm3Po1 | 26.915 | 19 | −175.51288 |  | 0.1064 |
| VASP | r2scan+rvv10 (4f in the core) | 500 | P2Sm3Po1 | 26.915 | 19 | −175.51288 |  | 0.1045 |
| VASP | r2scan+rvv10 (4f in the core) | 600 | P2Sm3Po1 | 26.915 | 50 | −175.53329 | −0.048 | 0.0957 |
| VASP | r2scan+rvv10 (spin, 4f in the core) | 500 | Sm4Po8 | 32.878 | 8 | −602.37944 |  | 0.7345 |
| VASP | r2scan+rvv10 (4f in the core) | 600 | Sm4Po8 | 32.754 | 10 | −602.80532 | −0.027 | 0.0142 |
| VASP | r2scan+rvv10 (spin, 4f in the core) | 500 | Sm4Po8 | 32.754 | 20 | −602.57513 |  | 0.0454 |
| VASP | r2scan+rvv10 (4f in the core) | 500 | Sm4Po8 | 32.754 | 20 | −602.57513 |  | 0.0462 |
| VASP | r2scan+rvv10 (4f in the core) | 600 | Sm4Po8 | 32.754 | 28 | −602.59196 | 0.090 | 0.0674 |
| VASP | r2scan+rvv10 (spin, 4f in the core) | 500 | Sm2Po1P1 | 28.692 | 8 | −133.30987 |  | 0.5239 |
| VASP | r2scan+rvv10 (4f in the core) | 600 | Sm2Po1P1 | 28.274 | 10 | −133.35822 | 0.003 | 0.0029 |
| VASP | r2scan+rvv10 (spin, 4f in the core) | 500 | Sm2Po1P1 | 28.274 | 35 | −133.36045 |  | 0.0420 |
| VASP | r2scan+rvv10 (4f in the core) | 500 | Sm2Po1P1 | 28.274 | 35 | −133.36045 |  | 0.0420 |
| VASP | r2scan+rvv10 (4f in the core) | 600 | Sm2Po1P1 | 28.274 | 132 | −133.36176 | 0.023 | 0.0550 |
| VASP | r2scan+rvv10 (spin, 4f in the core) | 500 | Sm8Po12 | 34.213 | 6 | −969.17163 |  | 0.0949 |
| VASP | r2scan+rvv10 (4f in the core) | 600 | Sm8Po12 | 33.945 | 8 | −969.32687 | −0.016 | 0.0301 |
| VASP | r2scan+rvv10 (spin, 4f in the core) | 500 | Sm8Po12 | 33.945 | 15 | −969.31207 |  | 0.0536 |
| VASP | r2scan+rvv10 (4f in the core) | 500 | Sm8Po12 | 33.945 | 15 | −969.31207 |  | 0.0531 |
| VASP | r2scan+rvv10 (4f in the core) | 600 | Sm8Po12 | 33.945 | 24 | −969.37656 | 0.001 | 0.0523 |
| VASP | r2scan+rvv10 (spin, 4f in the core) | 500 | Ca2Sm4Po8 | 33.331 | 5 | −631.60295 |  | 0.0773 |
| VASP | r2scan+rvv10 (4f in the core) | 600 | Ca2Sm4Po8 | 32.711 | 4 | −631.59483 | −0.015 | 0.0074 |
| VASP | r2scan+rvv10 (4f in the core) | 600 | Ca2Sm4Po8 | 32.711 | 9 | −631.71239 | −0.024 | 0.0215 |
| VASP | r2scan+rvv10 (spin, 4f in the core) | 500 | Sm8Po12 | 38.724 | 4 | −969.09400 |  | 0.3369 |
| VASP | r2scan+rvv10 (4f in the core) | 600 | Sm8Po12 | 38.600 | 4 | −969.30859 | −0.012 | 0.0141 |
| VASP | r2scan+rvv10 (4f in the core) | 600 | Sm8Po12 | 38.600 | 18 | −969.31090 | −0.016 | 0.0277 |
| VASP | r2scan+rvv10 (4f in the core) | 600 | Sm8Po12 | 38.600 | 11 | −969.31038 | −0.016 | 0.0274 |
| VASP | r2scan+rvv10 (spin) | 500 | Ca10F5 | 28.522 | 6 | −161.09037 |  | 0.1513 |
| VASP | r2scan+rvv10 (spin) | 600 | Ca10F5 | 28.142 | 13 | −161.16104 | 0.006 | 0.0227 |
| VASP | r2scan+rvv10 | 500 | Ca10F5 | 28.142 | 21 | −160.84780 |  | 0.0886 |
| VASP | r2scan+rvv10 (spin) | 500 | Ca10F5 | 28.142 | 21 | −161.13145 |  | 0.0389 |
| VASP | r2scan+rvv10 (spin) | 600 | Ca10F5 | 28.142 | 36 | −161.15324 | −0.013 | 0.0400 |
| VASP | r2scan+rvv10 (spin) | 500 | Ca2F6 | 11.819 | 18 | −65.28829 |  | 0.0969 |
| VASP | r2scan+rvv10 (spin) | 600 | Ca2F6 | 11.754 | 32 | −65.27925 | −0.020 | 0.0066 |
| VASP | r2scan+rvv10 | 500 | Ca2F6 | 11.754 | 48 | −65.31796 |  | 0.0133 |
| VASP | r2scan+rvv10 (spin) | 500 | Ca2F6 | 11.754 | 48 | −65.28390 |  | 0.0110 |
| VASP | r2scan+rvv10 (spin) | 500 | Ca2F6 | 11.754 | 48 | −65.28541 |  | 0.0081 |
| VASP | r2scan+rvv10 (spin) | 500 | Ca2F6 | 11.754 | 48 | −65.31796 |  | 0.0141 |
| VASP | r2scan+rvv10 (spin) | 500 | Ca4F12 | 11.754 | 42 | −130.63603 |  | 0.0121 |
| VASP | r2scan+rvv10 (spin) | 500 | Ca2F6 | 11.754 | 53 | −65.28646 |  | 0.0108 |
| VASP | r2scan+rvv10 (spin) | 500 | Ca4F12 | 11.754 | 28 | −130.64431 |  | 0.0169 |
| VASP | r2scan+rvv10 | 600 | Ca2F6 | 11.754 | 138 | −65.28955 | −0.586 | 0.0094 |
| VASP | r2scan+rvv10 (spin) | 500 | Ca1F2 | 13.533 | 10 | −30.16720 |  | 0.0000 |
| VASP | r2scan+rvv10 | 600 | Ca1F2 | 13.219 | 8 | −30.17696 | 0.033 | 0.0000 |
| VASP | r2scan+rvv10 | 600 | Ca1F2 | 13.219 | 29 | −30.17706 | 0.017 | 0.0000 |
| VASP | r2scan+rvv10 (spin) | 500 | Ca4F8 | 12.305 | 12 | −120.42224 |  | 0.0464 |
| VASP | r2scan+rvv10 | 600 | Ca4F8 | 12.062 | 10 | −120.42164 | −0.067 | 0.0078 |
| VASP | r2scan+rvv10 | 600 | Ca4F8 | 12.062 | 36 | −120.42181 | −0.010 | 0.0057 |
| VASP | r2scan+rvv10 (spin) | 500 | Ca2F4 | 15.940 | 12 | −59.77253 |  | 0.0643 |
| VASP | r2scan+rvv10 | 600 | Ca2F4 | 15.615 | 9 | −59.76114 | 0.026 | 0.0021 |
| VASP | r2scan+rvv10 | 600 | Ca2F4 | 15.615 | 33 | −59.76117 | 0.016 | 0.0021 |
| VASP | r2scan+rvv10 (spin, 4f in the core) | 500 | Sm2Po2F2 | 22.709 | 9 | −198.35583 |  | 0.6724 |
| VASP | r2scan+rvv10 (4f in the core) | 600 | Sm2Po2F2 | 22.725 | 9 | −198.45899 | 0.060 | 0.0125 |
| VASP | r2scan+rvv10 (4f in the core) | 600 | Sm2Po2F2 | 22.725 | 26 | −198.48339 | 0.072 | 0.0162 |
| VASP | r2scan+rvv10 (4f in the core) | 600 | Sm2Po2F2 | 22.725 | 24 | −198.48321 | 0.076 | 0.0165 |
| VASP | r2scan+rvv10 (spin, 4f in the core) | 500 | Sm4F12 | 12.897 | 10 | −224.14720 |  | 0.0607 |
| VASP | r2scan+rvv10 (4f in the core) | 600 | Sm4F12 | 12.685 | 9 | −224.14109 | 0.087 | 0.0051 |
| VASP | r2scan+rvv10 (4f in the core) | 600 | Sm4F12 | 12.685 | 24 | −224.14119 | 0.075 | 0.0050 |
